# Tests for magnetic moments: YScAl16Hg2O28

The nominal charges in YScAl16Hg2O28 are Y +3, Sc +3, Al +3, Hg +1 and O -2.

Our DFT code, spin-polarised r²SCAN, polymorph F1 (state F1-1), seeded moments: parallel (some lines and columns)
Crystal: 48 atoms, lattice volume = 513.020 Å³
Starting moments: Σ|m| = 48 μB on 48 of 48 sites
SCF iter   1: F=-58271.595399 eV  dr2=6.37e1  M=0.000 μB ∫|m|=3.031 μB
SCF iter   2: F=-58290.594509 eV  dr2=2.16e1  M=0.000 μB ∫|m|=2.068 μB
SCF iter  10: F=-58298.634031 eV  dr2=2.70e-5  M=0.000 μB ∫|m|=0.028 μB
SCF iter  18: F=-58298.634078 eV  dr2=2.83e-11  M=0.000 μB ∫|m|=0.000 μB
SCF converged after 18 iterations
Magnetization: 0.0000 μB (139.0000 up, 139.0000 down)
Absolute magnetization: 0.0000 μB (∫|ρ↑−ρ↓|, with the PAW one-centre terms)
E sigma→0 (E₀):  -58298.634078 eV

Our DFT code, spin-polarised r²SCAN, polymorph F1 (state F1-1), seeded moments: opposed 1 (some lines and columns)
Crystal: 48 atoms, lattice volume = 513.020 Å³
Starting moments: Σ|m| = 48 μB on 48 of 48 sites
SCF iter   1: F=-58270.490280 eV  dr2=6.24e1  M=0.000 μB ∫|m|=7.517 μB
SCF iter   2: F=-58289.686946 eV  dr2=2.14e1  M=0.000 μB ∫|m|=6.032 μB
SCF iter  11: F=-58298.634027 eV  dr2=3.18e-5  M=0.000 μB ∫|m|=0.025 μB
SCF iter  20: F=-58298.634078 eV  dr2=1.06e-11  M=0.000 μB ∫|m|=0.000 μB
SCF converged after 20 iterations
Magnetization: 0.0000 μB (139.0000 up, 139.0000 down)
Absolute magnetization: 0.0000 μB (∫|ρ↑−ρ↓|, with the PAW one-centre terms)
E sigma→0 (E₀):  -58298.634078 eV

Our DFT code, spin-polarised r²SCAN, polymorph F1 (state F1-1), seeded moments: opposed 2 (some lines and columns)
Crystal: 48 atoms, lattice volume = 513.020 Å³
Starting moments: Σ|m| = 48 μB on 48 of 48 sites
SCF iter   1: F=-58270.756241 eV  dr2=6.24e1  M=0.000 μB ∫|m|=6.875 μB
SCF iter   2: F=-58289.824559 eV  dr2=2.15e1  M=0.000 μB ∫|m|=5.498 μB
SCF iter  10: F=-58298.633756 eV  dr2=8.39e-5  M=0.000 μB ∫|m|=0.088 μB
SCF iter  19: F=-58298.634078 eV  dr2=9.75e-12  M=0.000 μB ∫|m|=0.000 μB
SCF converged after 19 iterations
Magnetization: 0.0000 μB (139.0000 up, 139.0000 down)
Absolute magnetization: 0.0000 μB (∫|ρ↑−ρ↓|, with the PAW one-centre terms)
E sigma→0 (E₀):  -58298.634078 eV

Our DFT code, spin-polarised r²SCAN, polymorph F3 (state F3-1), seeded moments: parallel (some lines and columns)
Crystal: 48 atoms, lattice volume = 514.570 Å³
Starting moments: Σ|m| = 48 μB on 48 of 48 sites
SCF iter   1: F=-58271.611628 eV  dr2=6.36e1  M=0.000 μB ∫|m|=3.001 μB
SCF iter   2: F=-58290.404891 eV  dr2=2.17e1  M=0.000 μB ∫|m|=2.052 μB
SCF iter  10: F=-58298.450987 eV  dr2=4.18e-5  M=0.000 μB ∫|m|=0.031 μB
SCF iter  18: F=-58298.451043 eV  dr2=7.40e-11  M=0.000 μB ∫|m|=0.000 μB
SCF converged after 18 iterations
Magnetization: 0.0000 μB (139.0000 up, 139.0000 down)
Absolute magnetization: 0.0000 μB (∫|ρ↑−ρ↓|, with the PAW one-centre terms)
E sigma→0 (E₀):  -58298.451043 eV

Our DFT code, spin-polarised r²SCAN, polymorph F3 (state F3-1), seeded moments: opposed 1 (some lines and columns)
Crystal: 48 atoms, lattice volume = 514.570 Å³
Starting moments: Σ|m| = 48 μB on 48 of 48 sites
SCF iter   1: F=-58270.635705 eV  dr2=6.23e1  M=0.000 μB ∫|m|=7.235 μB
SCF iter   2: F=-58289.543869 eV  dr2=2.16e1  M=0.000 μB ∫|m|=5.795 μB
SCF iter  10: F=-58298.450414 eV  dr2=2.10e-5  M=0.000 μB ∫|m|=0.137 μB
SCF iter  19: F=-58298.451043 eV  dr2=2.23e-11  M=0.000 μB ∫|m|=0.000 μB
SCF converged after 19 iterations
Magnetization: 0.0000 μB (139.0000 up, 139.0000 down)
Absolute magnetization: 0.0001 μB (∫|ρ↑−ρ↓|, with the PAW one-centre terms)
E sigma→0 (E₀):  -58298.451043 eV

Our DFT code, spin-polarised r²SCAN, polymorph F3 (state F3-1), seeded moments: opposed 2 (some lines and columns)
Crystal: 48 atoms, lattice volume = 514.570 Å³
Starting moments: Σ|m| = 48 μB on 48 of 48 sites
SCF iter   1: F=-58270.912054 eV  dr2=6.23e1  M=0.000 μB ∫|m|=6.310 μB
SCF iter   2: F=-58289.732614 eV  dr2=2.16e1  M=0.000 μB ∫|m|=5.030 μB
SCF iter  11: F=-58298.450999 eV  dr2=2.96e-5  M=0.000 μB ∫|m|=0.023 μB
SCF iter  20: F=-58298.451043 eV  dr2=1.10e-11  M=0.000 μB ∫|m|=0.000 μB
SCF converged after 20 iterations
Magnetization: 0.0000 μB (139.0000 up, 139.0000 down)
Absolute magnetization: 0.0000 μB (∫|ρ↑−ρ↓|, with the PAW one-centre terms)
E sigma→0 (E₀):  -58298.451043 eV

Our DFT code, spin-polarised r²SCAN, polymorph S13, seeded moments: parallel (some lines and columns)
Crystal: 48 atoms, lattice volume = 520.588 Å³
Starting moments: Σ|m| = 48 μB on 48 of 48 sites
SCF iter   1: F=-58261.994757 eV  dr2=7.48e1  M=1.566 μB ∫|m|=3.947 μB
SCF iter   2: F=-58284.756234 eV  dr2=3.29e1  M=0.040 μB ∫|m|=2.253 μB
SCF iter  10: F=-58298.366698 eV  dr2=1.22e-4  M=0.000 μB ∫|m|=0.128 μB
SCF iter  19: F=-58298.367209 eV  dr2=2.14e-11  M=0.000 μB ∫|m|=0.000 μB
SCF converged after 19 iterations
Magnetization: 0.0000 μB (139.0000 up, 139.0000 down)
Absolute magnetization: 0.0000 μB (∫|ρ↑−ρ↓|, with the PAW one-centre terms)
E sigma→0 (E₀):  -58298.367209 eV

Our DFT code, spin-polarised r²SCAN, polymorph S13, seeded moments: opposed 1 (some lines and columns)
Crystal: 48 atoms, lattice volume = 520.588 Å³
Starting moments: Σ|m| = 48 μB on 48 of 48 sites
SCF iter   1: F=-58266.995101 eV  dr2=6.82e1  M=0.000 μB ∫|m|=7.809 μB
SCF iter   2: F=-58288.182183 eV  dr2=2.39e1  M=0.000 μB ∫|m|=6.205 μB
SCF iter  10: F=-58298.366783 eV  dr2=5.56e-5  M=0.000 μB ∫|m|=0.109 μB
SCF iter  19: F=-58298.367209 eV  dr2=1.69e-11  M=0.000 μB ∫|m|=0.000 μB
SCF converged after 19 iterations
Magnetization: 0.0000 μB (139.0000 up, 139.0000 down)
Absolute magnetization: 0.0001 μB (∫|ρ↑−ρ↓|, with the PAW one-centre terms)
E sigma→0 (E₀):  -58298.367209 eV

Our DFT code, spin-polarised r²SCAN, polymorph S13, seeded moments: opposed 2 (some lines and columns)
Crystal: 48 atoms, lattice volume = 520.588 Å³
Starting moments: Σ|m| = 48 μB on 48 of 48 sites
SCF iter   1: F=-58267.181355 eV  dr2=6.84e1  M=0.000 μB ∫|m|=6.681 μB
SCF iter   2: F=-58288.342311 eV  dr2=2.39e1  M=0.000 μB ∫|m|=5.274 μB
SCF iter  10: F=-58298.366711 eV  dr2=6.18e-5  M=0.000 μB ∫|m|=0.119 μB
SCF iter  19: F=-58298.367209 eV  dr2=1.78e-11  M=0.000 μB ∫|m|=0.000 μB
SCF converged after 19 iterations
Magnetization: 0.0000 μB (139.0000 up, 139.0000 down)
Absolute magnetization: 0.0001 μB (∫|ρ↑−ρ↓|, with the PAW one-centre terms)
E sigma→0 (E₀):  -58298.367209 eV

Our DFT code, spin-polarised r²SCAN, polymorph S15, seeded moments: parallel (some lines and columns)
Crystal: 48 atoms, lattice volume = 525.086 Å³
Starting moments: Σ|m| = 48 μB on 48 of 48 sites
SCF iter   1: F=-58263.535907 eV  dr2=7.43e1  M=0.999 μB ∫|m|=3.546 μB
SCF iter   2: F=-58284.051134 eV  dr2=3.40e1  M=0.000 μB ∫|m|=2.217 μB
SCF iter  10: F=-58298.331395 eV  dr2=1.26e-4  M=0.000 μB ∫|m|=0.126 μB
SCF iter  19: F=-58298.331881 eV  dr2=2.85e-11  M=0.000 μB ∫|m|=0.000 μB
SCF converged after 19 iterations
Magnetization: 0.0000 μB (139.0000 up, 139.0000 down)
Absolute magnetization: 0.0000 μB (∫|ρ↑−ρ↓|, with the PAW one-centre terms)
E sigma→0 (E₀):  -58298.331881 eV

Our DFT code, spin-polarised r²SCAN, polymorph S15, seeded moments: opposed 1 (some lines and columns)
Crystal: 48 atoms, lattice volume = 525.086 Å³
Starting moments: Σ|m| = 48 μB on 48 of 48 sites
SCF iter   1: F=-58265.926942 eV  dr2=7.00e1  M=0.000 μB ∫|m|=8.069 μB
SCF iter   2: F=-58287.567069 eV  dr2=2.47e1  M=0.000 μB ∫|m|=6.436 μB
SCF iter  10: F=-58298.331554 eV  dr2=6.66e-5  M=0.000 μB ∫|m|=0.092 μB
SCF iter  19: F=-58298.331881 eV  dr2=9.73e-12  M=0.000 μB ∫|m|=0.000 μB
SCF converged after 19 iterations
Magnetization: 0.0000 μB (139.0000 up, 139.0000 down)
Absolute magnetization: 0.0001 μB (∫|ρ↑−ρ↓|, with the PAW one-centre terms)
E sigma→0 (E₀):  -58298.331881 eV

Our DFT code, spin-polarised r²SCAN, polymorph S15, seeded moments: opposed 2 (some lines and columns)
Crystal: 48 atoms, lattice volume = 525.086 Å³
Starting moments: Σ|m| = 48 μB on 48 of 48 sites
SCF iter   1: F=-58266.191085 eV  dr2=7.03e1  M=0.000 μB ∫|m|=6.607 μB
SCF iter   2: F=-58287.853403 eV  dr2=2.47e1  M=0.000 μB ∫|m|=5.220 μB
SCF iter  10: F=-58298.331609 eV  dr2=8.06e-5  M=0.000 μB ∫|m|=0.082 μB
SCF iter  19: F=-58298.331881 eV  dr2=6.85e-12  M=0.000 μB ∫|m|=0.000 μB
SCF converged after 19 iterations
Magnetization: 0.0000 μB (139.0000 up, 139.0000 down)
Absolute magnetization: 0.0001 μB (∫|ρ↑−ρ↓|, with the PAW one-centre terms)
E sigma→0 (E₀):  -58298.331881 eV

Our DFT code, spin-polarised r²SCAN, polymorph S17, seeded moments: parallel (some lines and columns)
Crystal: 48 atoms, lattice volume = 496.767 Å³
Starting moments: Σ|m| = 48 μB on 48 of 48 sites
SCF iter   1: F=-58265.169604 eV  dr2=6.92e1  M=1.040 μB ∫|m|=3.380 μB
SCF iter   2: F=-58285.331918 eV  dr2=3.03e1  M=0.000 μB ∫|m|=2.137 μB
SCF iter  10: F=-58298.258020 eV  dr2=7.24e-5  M=0.000 μB ∫|m|=0.119 μB
SCF iter  18: F=-58298.258481 eV  dr2=1.26e-10  M=0.000 μB ∫|m|=0.000 μB
SCF converged after 18 iterations
Magnetization: 0.0000 μB (139.0000 up, 139.0000 down)
Absolute magnetization: 0.0001 μB (∫|ρ↑−ρ↓|, with the PAW one-centre terms)
E sigma→0 (E₀):  -58298.258481 eV

Our DFT code, spin-polarised r²SCAN, polymorph S17, seeded moments: opposed 1 (some lines and columns)
Crystal: 48 atoms, lattice volume = 496.767 Å³
Starting moments: Σ|m| = 48 μB on 48 of 48 sites
SCF iter   1: F=-58267.975035 eV  dr2=6.47e1  M=0.000 μB ∫|m|=7.616 μB
SCF iter   2: F=-58288.167213 eV  dr2=2.29e1  M=0.000 μB ∫|m|=6.079 μB
SCF iter  10: F=-58298.258128 eV  dr2=2.91e-5  M=0.000 μB ∫|m|=0.098 μB
SCF iter  19: F=-58298.258481 eV  dr2=8.99e-12  M=0.000 μB ∫|m|=0.000 μB
SCF converged after 19 iterations
Magnetization: 0.0000 μB (139.0000 up, 139.0000 down)
Absolute magnetization: 0.0000 μB (∫|ρ↑−ρ↓|, with the PAW one-centre terms)
E sigma→0 (E₀):  -58298.258481 eV

Our DFT code, spin-polarised r²SCAN, polymorph S17, seeded moments: opposed 2 (some lines and columns)
Crystal: 48 atoms, lattice volume = 496.767 Å³
Starting moments: Σ|m| = 48 μB on 48 of 48 sites
SCF iter   1: F=-58268.050649 eV  dr2=6.49e1  M=0.000 μB ∫|m|=6.916 μB
SCF iter   2: F=-58288.304836 eV  dr2=2.29e1  M=0.000 μB ∫|m|=5.449 μB
SCF iter  10: F=-58298.258100 eV  dr2=2.54e-5  M=0.000 μB ∫|m|=0.103 μB
SCF iter  19: F=-58298.258481 eV  dr2=9.13e-12  M=0.000 μB ∫|m|=0.000 μB
SCF converged after 19 iterations
Magnetization: 0.0000 μB (139.0000 up, 139.0000 down)
Absolute magnetization: 0.0000 μB (∫|ρ↑−ρ↓|, with the PAW one-centre terms)
E sigma→0 (E₀):  -58298.258481 eV

Our DFT code, spin-polarised r²SCAN, polymorph S18, seeded moments: parallel (some lines and columns)
Crystal: 48 atoms, lattice volume = 526.307 Å³
Starting moments: Σ|m| = 48 μB on 48 of 48 sites
SCF iter   1: F=-58262.505372 eV  dr2=7.53e1  M=1.150 μB ∫|m|=3.681 μB
SCF iter   2: F=-58283.677301 eV  dr2=3.49e1  M=0.000 μB ∫|m|=2.226 μB
SCF iter  10: F=-58298.344671 eV  dr2=1.22e-4  M=0.000 μB ∫|m|=0.161 μB
SCF iter  19: F=-58298.345503 eV  dr2=4.22e-11  M=0.000 μB ∫|m|=0.000 μB
SCF converged after 19 iterations
Magnetization: 0.0000 μB (139.0000 up, 139.0000 down)
Absolute magnetization: 0.0001 μB (∫|ρ↑−ρ↓|, with the PAW one-centre terms)
E sigma→0 (E₀):  -58298.345503 eV

Our DFT code, spin-polarised r²SCAN, polymorph S18, seeded moments: opposed 1 (some lines and columns)
Crystal: 48 atoms, lattice volume = 526.307 Å³
Starting moments: Σ|m| = 48 μB on 48 of 48 sites
SCF iter   1: F=-58266.118058 eV  dr2=6.99e1  M=-0.000 μB ∫|m|=7.749 μB
SCF iter   2: F=-58287.701512 eV  dr2=2.47e1  M=0.000 μB ∫|m|=6.184 μB
SCF iter  11: F=-58298.345452 eV  dr2=3.58e-5  M=0.000 μB ∫|m|=0.025 μB
SCF iter  20: F=-58298.345503 eV  dr2=1.16e-11  M=0.000 μB ∫|m|=0.000 μB
SCF converged after 20 iterations
Magnetization: 0.0000 μB (139.0000 up, 139.0000 down)
Absolute magnetization: 0.0000 μB (∫|ρ↑−ρ↓|, with the PAW one-centre terms)
E sigma→0 (E₀):  -58298.345503 eV

Our DFT code, spin-polarised r²SCAN, polymorph S18, seeded moments: opposed 2 (some lines and columns)
Crystal: 48 atoms, lattice volume = 526.307 Å³
Starting moments: Σ|m| = 48 μB on 48 of 48 sites
SCF iter   1: F=-58266.324428 eV  dr2=7.02e1  M=0.000 μB ∫|m|=6.547 μB
SCF iter   2: F=-58287.890750 eV  dr2=2.47e1  M=0.000 μB ∫|m|=5.150 μB
SCF iter  10: F=-58298.345203 eV  dr2=7.21e-5  M=0.000 μB ∫|m|=0.088 μB
SCF iter  19: F=-58298.345503 eV  dr2=8.27e-12  M=0.000 μB ∫|m|=0.000 μB
SCF converged after 19 iterations
Magnetization: 0.0000 μB (139.0000 up, 139.0000 down)
Absolute magnetization: 0.0000 μB (∫|ρ↑−ρ↓|, with the PAW one-centre terms)
E sigma→0 (E₀):  -58298.345503 eV

Our DFT code, spin-polarised r²SCAN, polymorph S29, seeded moments: parallel (some lines and columns)
Crystal: 48 atoms, lattice volume = 532.158 Å³
Starting moments: Σ|m| = 48 μB on 48 of 48 sites
SCF iter   1: F=-58267.538540 eV  dr2=7.12e1  M=0.017 μB ∫|m|=3.165 μB
SCF iter   2: F=-58288.907110 eV  dr2=2.44e1  M=0.000 μB ∫|m|=2.149 μB
SCF iter  10: F=-58298.268910 eV  dr2=2.03e-5  M=0.000 μB ∫|m|=0.098 μB
SCF iter  18: F=-58298.269220 eV  dr2=4.00e-11  M=0.000 μB ∫|m|=0.000 μB
SCF converged after 18 iterations
Magnetization: 0.0000 μB (139.0000 up, 139.0000 down)
Absolute magnetization: 0.0001 μB (∫|ρ↑−ρ↓|, with the PAW one-centre terms)
E sigma→0 (E₀):  -58298.269220 eV

Our DFT code, spin-polarised r²SCAN, polymorph S29, seeded moments: opposed 1 (some lines and columns)
Crystal: 48 atoms, lattice volume = 532.158 Å³
Starting moments: Σ|m| = 48 μB on 48 of 48 sites
SCF iter   1: F=-58266.473057 eV  dr2=6.99e1  M=0.000 μB ∫|m|=7.603 μB
SCF iter   2: F=-58288.058574 eV  dr2=2.42e1  M=0.000 μB ∫|m|=6.094 μB
SCF iter  10: F=-58298.268756 eV  dr2=2.95e-5  M=0.000 μB ∫|m|=0.115 μB
SCF iter  19: F=-58298.269220 eV  dr2=8.61e-12  M=0.000 μB ∫|m|=0.000 μB
SCF converged after 19 iterations
Magnetization: 0.0000 μB (139.0000 up, 139.0000 down)
Absolute magnetization: 0.0000 μB (∫|ρ↑−ρ↓|, with the PAW one-centre terms)
E sigma→0 (E₀):  -58298.269220 eV

Our DFT code, spin-polarised r²SCAN, polymorph S29, seeded moments: opposed 2 (some lines and columns)
Crystal: 48 atoms, lattice volume = 532.158 Å³
Starting moments: Σ|m| = 48 μB on 48 of 48 sites
SCF iter   1: F=-58266.723300 eV  dr2=6.99e1  M=0.000 μB ∫|m|=6.666 μB
SCF iter   2: F=-58288.192246 eV  dr2=2.42e1  M=0.000 μB ∫|m|=5.322 μB
SCF iter  10: F=-58298.268629 eV  dr2=2.16e-5  M=0.000 μB ∫|m|=0.131 μB
SCF iter  19: F=-58298.269220 eV  dr2=6.02e-12  M=0.000 μB ∫|m|=0.000 μB
SCF converged after 19 iterations
Magnetization: 0.0000 μB (139.0000 up, 139.0000 down)
Absolute magnetization: 0.0000 μB (∫|ρ↑−ρ↓|, with the PAW one-centre terms)
E sigma→0 (E₀):  -58298.269220 eV

Our DFT code, spin-polarised r²SCAN, polymorph S33, seeded moments: parallel (some lines and columns)
Crystal: 48 atoms, lattice volume = 534.111 Å³
Starting moments: Σ|m| = 48 μB on 48 of 48 sites
SCF iter   1: F=-58266.368969 eV  dr2=7.28e1  M=0.085 μB ∫|m|=3.194 μB
SCF iter   2: F=-58288.473886 eV  dr2=2.52e1  M=0.000 μB ∫|m|=2.161 μB
SCF iter  10: F=-58298.272666 eV  dr2=3.08e-5  M=0.000 μB ∫|m|=0.101 μB
SCF iter  19: F=-58298.272996 eV  dr2=5.45e-12  M=0.000 μB ∫|m|=0.000 μB
SCF converged after 19 iterations
Magnetization: 0.0000 μB (139.0000 up, 139.0000 down)
Absolute magnetization: 0.0000 μB (∫|ρ↑−ρ↓|, with the PAW one-centre terms)
E sigma→0 (E₀):  -58298.272996 eV

Our DFT code, spin-polarised r²SCAN, polymorph S33, seeded moments: opposed 1 (some lines and columns)
Crystal: 48 atoms, lattice volume = 534.111 Å³
Starting moments: Σ|m| = 48 μB on 48 of 48 sites
SCF iter   1: F=-58265.366504 eV  dr2=7.15e1  M=0.000 μB ∫|m|=7.712 μB
SCF iter   2: F=-58287.575021 eV  dr2=2.50e1  M=0.000 μB ∫|m|=6.167 μB
SCF iter  10: F=-58298.272587 eV  dr2=5.24e-5  M=0.000 μB ∫|m|=0.105 μB
SCF iter  19: F=-58298.272996 eV  dr2=1.05e-11  M=0.000 μB ∫|m|=0.000 μB
SCF converged after 19 iterations
Magnetization: 0.0000 μB (139.0000 up, 139.0000 down)
Absolute magnetization: 0.0000 μB (∫|ρ↑−ρ↓|, with the PAW one-centre terms)
E sigma→0 (E₀):  -58298.272996 eV

Our DFT code, spin-polarised r²SCAN, polymorph S33, seeded moments: opposed 2 (some lines and columns)
Crystal: 48 atoms, lattice volume = 534.111 Å³
Starting moments: Σ|m| = 48 μB on 48 of 48 sites
SCF iter   1: F=-58265.597139 eV  dr2=7.15e1  M=0.000 μB ∫|m|=6.968 μB
SCF iter   2: F=-58287.684465 eV  dr2=2.50e1  M=0.000 μB ∫|m|=5.544 μB
SCF iter  10: F=-58298.272643 eV  dr2=4.69e-5  M=0.000 μB ∫|m|=0.097 μB
SCF iter  19: F=-58298.272996 eV  dr2=9.67e-12  M=0.000 μB ∫|m|=0.000 μB
SCF converged after 19 iterations
Magnetization: 0.0000 μB (139.0000 up, 139.0000 down)
Absolute magnetization: 0.0000 μB (∫|ρ↑−ρ↓|, with the PAW one-centre terms)
E sigma→0 (E₀):  -58298.272996 eV

Our DFT code, spin-polarised r²SCAN, polymorph S5, seeded moments: parallel (some lines and columns)
Crystal: 48 atoms, lattice volume = 538.284 Å³
Starting moments: Σ|m| = 48 μB on 48 of 48 sites
SCF iter   1: F=-58268.235628 eV  dr2=7.04e1  M=0.000 μB ∫|m|=3.158 μB
SCF iter   2: F=-58289.324988 eV  dr2=2.41e1  M=0.000 μB ∫|m|=2.132 μB
SCF iter  10: F=-58298.491978 eV  dr2=2.10e-5  M=0.000 μB ∫|m|=0.115 μB
SCF iter  18: F=-58298.492374 eV  dr2=3.97e-11  M=0.000 μB ∫|m|=0.000 μB
SCF converged after 18 iterations
Magnetization: 0.0000 μB (139.0000 up, 139.0000 down)
Absolute magnetization: 0.0000 μB (∫|ρ↑−ρ↓|, with the PAW one-centre terms)
E sigma→0 (E₀):  -58298.492374 eV

Our DFT code, spin-polarised r²SCAN, polymorph S5, seeded moments: opposed 1 (some lines and columns)
Crystal: 48 atoms, lattice volume = 538.284 Å³
Starting moments: Σ|m| = 48 μB on 48 of 48 sites
SCF iter   1: F=-58267.136492 eV  dr2=6.91e1  M=0.000 μB ∫|m|=7.555 μB
SCF iter   2: F=-58288.439614 eV  dr2=2.39e1  M=0.000 μB ∫|m|=6.070 μB
SCF iter  10: F=-58298.492020 eV  dr2=3.47e-5  M=0.000 μB ∫|m|=0.100 μB
SCF iter  19: F=-58298.492374 eV  dr2=7.05e-12  M=0.000 μB ∫|m|=0.000 μB
SCF converged after 19 iterations
Magnetization: 0.0000 μB (139.0000 up, 139.0000 down)
Absolute magnetization: 0.0000 μB (∫|ρ↑−ρ↓|, with the PAW one-centre terms)
E sigma→0 (E₀):  -58298.492374 eV

Our DFT code, spin-polarised r²SCAN, polymorph S5, seeded moments: opposed 2 (some lines and columns)
Crystal: 48 atoms, lattice volume = 538.284 Å³
Starting moments: Σ|m| = 48 μB on 48 of 48 sites
SCF iter   1: F=-58267.370758 eV  dr2=6.92e1  M=0.000 μB ∫|m|=6.567 μB
SCF iter   2: F=-58288.618887 eV  dr2=2.39e1  M=0.000 μB ∫|m|=5.230 μB
SCF iter  10: F=-58298.491743 eV  dr2=1.81e-5  M=0.000 μB ∫|m|=0.136 μB
SCF iter  19: F=-58298.492374 eV  dr2=7.04e-12  M=0.000 μB ∫|m|=0.000 μB
SCF converged after 19 iterations
Magnetization: 0.0000 μB (139.0000 up, 139.0000 down)
Absolute magnetization: 0.0000 μB (∫|ρ↑−ρ↓|, with the PAW one-centre terms)
E sigma→0 (E₀):  -58298.492374 eV
